# Searches of neighbouring compositions: Mn2Zn3Cu2Ni2Cl18

DFT here is VASP in r²SCAN+rVV10. “The potential” is a learned interatomic potential.

Mn2Cl5, as DFT relaxed it:
P1; a 3.677, b 3.680, c 54.927, α 89.5, β 89.5, γ 60.1
Mn 0.049 0.987 0.014
Mn 0.700 0.650 0.120
Mn 0.351 0.324 0.225
Mn 0.011 0.988 0.330
Mn 0.664 0.658 0.434
Mn 0.325 0.312 0.539
Mn 0.987 0.962 0.644
Mn 0.647 0.611 0.750
Cl 0.099 0.182 0.904
Cl 0.364 0.315 0.145
Cl 0.036 0.985 0.094
Cl 0.687 0.659 0.200
Cl 0.674 0.653 0.355
Cl 0.015 0.988 0.250
Cl 0.346 0.323 0.304
Cl 0.328 0.322 0.460
Cl 0.000 0.993 0.409
Cl 0.989 0.976 0.564
Cl 0.651 0.627 0.669
Cl 0.660 0.647 0.514
Cl 0.322 0.298 0.619
Cl 0.312 0.274 0.775
Cl 0.982 0.946 0.725
Cl 0.319 0.953 0.937
Cl 0.863 0.508 0.827
Cl 0.615 0.702 0.860
Cl 0.719 0.655 0.989
Cl 0.380 0.319 0.039
Mn has 6 Cl at 2.53–2.54 Å; Cl–Cl contacts of 2.00 Å.

The relaxation of Mn2Cl5 on the coarser k-mesh, printed by the script:
step   energy/eV  volume/Å³  force/(eV/Å)  pressure/GPa  cycles
   1  -283.61428    656.423         0.217         -0.04      38
   2  -283.62435    644.544        0.2007         0.233      17
   3  -283.63468    645.143        0.1283          0.16      15
   4  -283.63812    646.954        0.0897         0.083      12
   5  -283.64044     645.34        0.0419         0.128      14
   6  -283.64184    644.473        0.0266         0.146      13

VASP's OSZICAR for Mn2Cl5, on the final 7×7×1 k-mesh:
       N       E                     dE             d eps       ncg     rms          rms(c)
DAV:   1     0.540098494682E+04    0.54010E+04   -0.11904E+05 21416   0.191E+03
DAV:   2     0.833206588880E+03   -0.45678E+04   -0.43023E+04 26984   0.951E+02
DAV:   3    -0.141896693004E+03   -0.97510E+03   -0.88918E+03 34176   0.568E+02
DAV:   4    -0.346696313450E+03   -0.20480E+03   -0.19174E+03 34992   0.318E+02
DAV:   5    -0.371622242556E+03   -0.24926E+02   -0.23678E+02 31672   0.173E+02
DAV:   6    -0.376655540103E+03   -0.50333E+01   -0.48407E+01 33424   0.443E+01    0.453E+01
DAV:   7    -0.355758288648E+03    0.20897E+02   -0.12885E+02 29848   0.141E+02    0.842E+01
DAV:   8    -0.300497927740E+03    0.55260E+02   -0.22550E+02 31344   0.748E+01    0.705E+01
DAV:   9    -0.281341435813E+03    0.19156E+02   -0.61798E+01 30072   0.357E+01    0.210E+01
DAV:  10    -0.282478064692E+03   -0.11366E+01   -0.10317E+01 29104   0.231E+01    0.217E+01
DAV:  11    -0.281900379003E+03    0.57769E+00   -0.21907E+01 31056   0.118E+01    0.186E+01
DAV:  12    -0.281611212787E+03    0.28917E+00   -0.20889E+01 30504   0.173E+01    0.161E+01
DAV:  13    -0.282885295113E+03   -0.12741E+01   -0.20108E+00 30880   0.116E+01    0.120E+01
DAV:  14    -0.283734888514E+03   -0.84959E+00   -0.15365E+00 30096   0.119E+01    0.477E+00
DAV:  15    -0.283829698326E+03   -0.94810E-01   -0.72028E-01 30544   0.777E+00    0.331E+00
DAV:  16    -0.283834160383E+03   -0.44621E-02   -0.23340E-01 29392   0.667E+00    0.215E+00
DAV:  17    -0.283816759290E+03    0.17401E-01   -0.10511E-01 29800   0.480E+00    0.136E+00
DAV:  18    -0.283804781932E+03    0.11977E-01   -0.46128E-02 31720   0.242E+00    0.984E-01
DAV:  19    -0.283782501304E+03    0.22281E-01   -0.16781E-02 31624   0.191E+00    0.746E-01
DAV:  20    -0.283756122763E+03    0.26379E-01   -0.15976E-02 31752   0.220E+00    0.499E-01
DAV:  21    -0.283733437752E+03    0.22685E-01   -0.17575E-02 32328   0.205E+00    0.356E-01
DAV:  22    -0.283716979443E+03    0.16458E-01   -0.15081E-02 31912   0.196E+00    0.265E-01
DAV:  23    -0.283699844573E+03    0.17135E-01   -0.12161E-02 31056   0.233E+00    0.182E-01
DAV:  24    -0.283693579199E+03    0.62654E-02   -0.18503E-02 31976   0.159E+00    0.142E-01
DAV:  25    -0.283693181103E+03    0.39810E-03   -0.14477E-02 30056   0.569E-01    0.169E-01
DAV:  26    -0.283693210946E+03   -0.29843E-04   -0.18518E-03 27648   0.218E-01    0.183E-01
DAV:  27    -0.283692855116E+03    0.35583E-03   -0.71462E-05 20120   0.122E-01    0.178E-01
DAV:  28    -0.283690486794E+03    0.23683E-02   -0.31114E-04 23880   0.680E-01    0.154E-01
DAV:  29    -0.283688816312E+03    0.16705E-02   -0.15731E-03 29864   0.689E-01    0.214E-01
DAV:  30    -0.283687947638E+03    0.86867E-03   -0.10105E-03 29064   0.540E-01    0.282E-01
DAV:  31    -0.283687572770E+03    0.37487E-03   -0.74609E-04 27208   0.321E-01    0.306E-01
DAV:  32    -0.283687346199E+03    0.22657E-03   -0.38009E-04 24720   0.199E-01    0.293E-01
DAV:  33    -0.283686991602E+03    0.35460E-03   -0.14762E-04 24392   0.211E-01    0.265E-01
DAV:  34    -0.283686443305E+03    0.54830E-03   -0.25251E-04 28600   0.345E-01    0.210E-01
DAV:  35    -0.283686242118E+03    0.20119E-03   -0.63153E-04 27672   0.151E-01    0.156E-01
DAV:  36    -0.283686223138E+03    0.18980E-04   -0.14066E-04 22328   0.586E-02    0.143E-01
DAV:  37    -0.283686214866E+03    0.82718E-05   -0.52177E-06 12624   0.303E-02
   1 F= -.28368621E+03 E0= -.28368621E+03  d E =-.231448E-53  mag=    39.9984

MnCl3, as DFT relaxed it:
P1; a 3.681, b 3.684, c 47.969, α 91.3, β 90.6, γ 119.9
Mn 0.276 0.356 0.099
Mn 0.673 0.087 0.219
Mn 0.760 0.287 0.434
Mn 0.113 0.001 0.555
Mn 0.838 0.439 0.797
Mn 0.138 0.052 0.676
Cl 0.621 0.038 0.127
Cl 0.995 0.740 0.190
Cl 0.112 0.095 0.011
Cl 0.410 0.137 0.308
Cl 0.930 0.677 0.070
Cl 0.351 0.435 0.248
Cl 0.103 0.967 0.463
Cl 0.436 0.654 0.527
Cl 0.425 0.941 0.346
Cl 0.461 0.705 0.647
Cl 0.416 0.607 0.406
Cl 0.790 0.347 0.584
Cl 0.182 0.120 0.826
Cl 0.500 0.575 0.885
Cl 0.815 0.398 0.705
Cl 0.284 0.331 0.973
Cl 0.495 0.760 0.768
Cl 0.736 0.826 0.923
Mn has 6 Cl at 2.53–2.54 Å; Cl–Cl contacts of 1.99–2.00 Å.

The relaxation of MnCl3 on the coarser k-mesh, printed by the script:
step   energy/eV  volume/Å³  force/(eV/Å)  pressure/GPa  cycles
   1  -230.35323    575.023        0.1858        -0.093       5
   2  -230.36958    563.581        0.1762         0.296      16
   3  -230.38135    562.682        0.0997         0.179      14
   4  -230.38807    563.361        0.1447         0.038      17
   5  -230.39007    564.083        0.1222         0.066      14
   6  -230.39253    564.532        0.0797         0.065      16
   7   -230.3938    564.462        0.0714         0.132      14
   8  -230.39534    563.662        0.0104         0.132      15

VASP's OSZICAR for MnCl3, on the final 7×7×1 k-mesh:
       N       E                     dE             d eps       ncg     rms          rms(c)
DAV:   1     0.416398254077E+04    0.41640E+04   -0.98756E+04 17672   0.180E+03
DAV:   2     0.615651538818E+03   -0.35483E+04   -0.33478E+04 22416   0.887E+02
DAV:   3    -0.140438410116E+03   -0.75609E+03   -0.69020E+03 28396   0.504E+02
DAV:   4    -0.288402717088E+03   -0.14796E+03   -0.14013E+03 29108   0.302E+02
DAV:   5    -0.305038543409E+03   -0.16636E+02   -0.15415E+02 26600   0.139E+02
DAV:   6    -0.308149592049E+03   -0.31110E+01   -0.29891E+01 28888   0.321E+01    0.484E+01
DAV:   7    -0.260670628389E+03    0.47479E+02   -0.13610E+02 24728   0.129E+02    0.610E+01
DAV:   8    -0.279473674287E+03   -0.18803E+02   -0.21110E+02 26176   0.976E+01    0.831E+01
DAV:   9    -0.235983251277E+03    0.43490E+02   -0.33894E+01 25628   0.403E+01    0.406E+01
DAV:  10    -0.228808769549E+03    0.71745E+01   -0.64874E+01 24704   0.397E+01    0.341E+01
DAV:  11    -0.225862582966E+03    0.29462E+01   -0.13528E+01 24136   0.272E+01    0.215E+01
DAV:  12    -0.228059028786E+03   -0.21964E+01   -0.23100E+00 24832   0.145E+01    0.178E+01
DAV:  13    -0.231877792600E+03   -0.38188E+01   -0.99314E+00 24736   0.344E+01    0.143E+01
DAV:  14    -0.230481546967E+03    0.13962E+01   -0.12453E+01 25844   0.905E+00    0.839E+00
DAV:  15    -0.230107362226E+03    0.37418E+00   -0.18315E+00 24736   0.119E+01    0.955E+00
DAV:  16    -0.230088370586E+03    0.18992E-01   -0.20713E+00 24584   0.196E+01    0.624E+00
DAV:  17    -0.230309493186E+03   -0.22112E+00   -0.60502E-01 25720   0.121E+01    0.463E+00
DAV:  18    -0.230476715713E+03   -0.16722E+00   -0.29591E-01 25088   0.784E+00    0.246E+00
DAV:  19    -0.230492933218E+03   -0.16218E-01   -0.19251E-01 25048   0.559E+00    0.122E+00
DAV:  20    -0.230480091436E+03    0.12842E-01   -0.96331E-02 25160   0.423E+00    0.711E-01
DAV:  21    -0.230475790385E+03    0.43011E-02   -0.14958E-02 26904   0.120E+00    0.599E-01
DAV:  22    -0.230469343231E+03    0.64472E-02   -0.27400E-03 27520   0.942E-01    0.486E-01
DAV:  23    -0.230459574899E+03    0.97683E-02   -0.71656E-03 26352   0.189E+00    0.290E-01
DAV:  24    -0.230456970536E+03    0.26044E-02   -0.75929E-03 26880   0.753E-01    0.245E-01
DAV:  25    -0.230456044376E+03    0.92616E-03   -0.16191E-03 24272   0.254E-01    0.242E-01
DAV:  26    -0.230455601946E+03    0.44243E-03   -0.14652E-04 22760   0.117E-01    0.238E-01
DAV:  27    -0.230452409770E+03    0.31922E-02   -0.16441E-04 20904   0.497E-01    0.213E-01
DAV:  28    -0.230446223999E+03    0.61858E-02   -0.12315E-03 25816   0.117E+00    0.184E-01
DAV:  29    -0.230445742431E+03    0.48157E-03   -0.16154E-03 24232   0.175E-01    0.170E-01
DAV:  30    -0.230445730180E+03    0.12251E-04   -0.16330E-04 22368   0.745E-02    0.167E-01
DAV:  31    -0.230445343237E+03    0.38694E-03   -0.34561E-06 11600   0.926E-02    0.166E-01
DAV:  32    -0.230440897894E+03    0.44453E-02   -0.49339E-04 22760   0.960E-01    0.174E-01
DAV:  33    -0.230438168389E+03    0.27295E-02   -0.92678E-04 24384   0.716E-01    0.195E-01
DAV:  34    -0.230436962307E+03    0.12061E-02   -0.81180E-04 24176   0.412E-01    0.213E-01
DAV:  35    -0.230436202113E+03    0.76019E-03   -0.29228E-04 21240   0.254E-01    0.223E-01
DAV:  36    -0.230435169312E+03    0.10328E-02   -0.63030E-05 15960   0.320E-01    0.242E-01
DAV:  37    -0.230432208508E+03    0.29608E-02   -0.58310E-04 23288   0.106E+00    0.301E-01
DAV:  38    -0.230431762188E+03    0.44632E-03   -0.13000E-03 25456   0.244E-01    0.295E-01
DAV:  39    -0.230431790187E+03   -0.27999E-04   -0.29224E-04 22464   0.670E-02    0.284E-01
DAV:  40    -0.230431776859E+03    0.13329E-04   -0.50004E-06 12152   0.353E-02    0.284E-01
DAV:  41    -0.230431761516E+03    0.15343E-04   -0.16751E-06 10640   0.244E-02    0.283E-01
DAV:  42    -0.230431480928E+03    0.28059E-03   -0.59874E-06 11680   0.120E-01    0.275E-01
DAV:  43    -0.230431158052E+03    0.32288E-03   -0.48140E-05 17880   0.128E-01    0.264E-01
DAV:  44    -0.230431159968E+03   -0.19157E-05   -0.91396E-05 19960   0.372E-02    0.260E-01
DAV:  45    -0.230431106709E+03    0.53259E-04   -0.17441E-06 10256   0.386E-02    0.259E-01
DAV:  46    -0.230430808891E+03    0.29782E-03   -0.16310E-05 13504   0.114E-01    0.237E-01
DAV:  47    -0.230430673354E+03    0.13554E-03   -0.13445E-04 20704   0.124E-01    0.197E-01
DAV:  48    -0.230430664863E+03    0.84915E-05   -0.78763E-05 18144   0.399E-02    0.195E-01
DAV:  49    -0.230430664696E+03    0.16670E-06   -0.27306E-06 10304   0.257E-02
   1 F= -.23043066E+03 E0= -.23043066E+03  d E =-.391060E-29  mag=    30.0124

Mn2ZnCl8, as DFT relaxed it:
P1; a 3.695, b 6.312, c 22.791, α 83.3, β 88.7, γ 90.0
Mn 0.179 0.915 0.724
Mn 0.112 0.507 0.273
Mn 0.678 0.414 0.722
Mn 0.612 0.008 0.272
Zn 0.140 0.973 0.039
Zn 0.151 0.508 0.957
Cl 0.152 0.154 0.946
Cl 0.670 0.057 0.785
Cl 0.121 0.865 0.211
Cl 0.140 0.611 0.050
Cl 0.752 0.196 0.457
Cl 0.041 0.722 0.538
Cl 0.188 0.272 0.662
Cl 0.103 0.147 0.333
Cl 0.634 0.092 0.084
Cl 0.171 0.552 0.784
Cl 0.621 0.370 0.211
Cl 0.657 0.664 0.912
Cl 0.251 0.696 0.458
Cl 0.541 0.221 0.538
Cl 0.688 0.775 0.662
Cl 0.603 0.649 0.334
Mn has 6 Cl at 2.51–2.54 Å; Zn has 4 Cl at 2.27–2.29 Å; Cl–Cl contacts of 1.99 Å.

The relaxation of Mn2ZnCl8 on the coarser k-mesh, printed by the script:
step   energy/eV  volume/Å³  force/(eV/Å)  pressure/GPa  cycles
   1  -201.78077    540.436        0.0656        -0.142      21
   2  -201.79333    529.683        0.0621         0.174      19
   3  -201.79731     527.88        0.0178         0.137      14

VASP's OSZICAR for Mn2ZnCl8, on the final 6×4×1 k-mesh:
       N       E                     dE             d eps       ncg     rms          rms(c)
DAV:   1     0.400192751307E+04    0.40019E+04   -0.78390E+04  8608   0.228E+03
DAV:   2     0.789652659412E+03   -0.32123E+04   -0.30298E+04 10128   0.947E+02
DAV:   3    -0.488405077929E+02   -0.83849E+03   -0.77209E+03 12816   0.511E+02
DAV:   4    -0.226805002913E+03   -0.17796E+03   -0.17156E+03 14336   0.309E+02
DAV:   5    -0.256757267768E+03   -0.29952E+02   -0.28972E+02 14336   0.127E+02
DAV:   6    -0.262950964769E+03   -0.61937E+01   -0.57946E+01 14336   0.769E+01    0.382E+01
DAV:   7    -0.200826628562E+03    0.62124E+02   -0.87913E+01 12928   0.125E+02    0.140E+01
DAV:   8    -0.202003552430E+03   -0.11769E+01   -0.11194E+01 14056   0.260E+01    0.107E+01
DAV:   9    -0.201747769225E+03    0.25578E+00   -0.33931E+00 13288   0.154E+01    0.556E+00
DAV:  10    -0.201738352217E+03    0.94170E-02   -0.16504E+00 13760   0.115E+01    0.331E+00
DAV:  11    -0.201817734948E+03   -0.79383E-01   -0.27442E-01 13776   0.629E+00    0.147E+00
DAV:  12    -0.201817738512E+03   -0.35638E-05   -0.45391E-02 14336   0.194E+00    0.640E-01
DAV:  13    -0.201815041625E+03    0.26969E-02   -0.23367E-02 13832   0.116E+00    0.268E-01
DAV:  14    -0.201814935921E+03    0.10570E-03   -0.38060E-03 13952   0.719E-01    0.156E-01
DAV:  15    -0.201814590388E+03    0.34553E-03   -0.57807E-04 13856   0.268E-01    0.102E-01
DAV:  16    -0.201814168748E+03    0.42164E-03   -0.24083E-04 13584   0.207E-01    0.361E-02
DAV:  17    -0.201814197983E+03   -0.29235E-04   -0.68508E-05 10056   0.813E-02    0.285E-02
DAV:  18    -0.201814197932E+03    0.51299E-07   -0.21769E-05  7488   0.411E-02
   1 F= -.20181420E+03 E0= -.20181420E+03  d E =-.169339E-51  mag=    19.9997

Cl, as DFT relaxed it:
Cmce; a 6.240, b 4.033, c 8.147, α 90.0, β 90.0, γ 90.0
Cl 8f 0.500 0.624 0.607
Cl–Cl contacts of 2.01 Å.

The relaxation of Cl on the coarser k-mesh, printed by the script:
step  energy/eV  volume/Å³  force/(eV/Å)  pressure/GPa  cycles
   1  -23.66124    116.635        0.1035        -0.863       8
   2  -23.67282    114.316        0.1078        -0.774       8
   3  -23.70337    108.777        0.0908        -0.521      10
   4  -23.72054    104.016        0.0641        -0.187       9
   5  -23.72229    101.725        0.0062         0.141       8
   6  -23.72254    102.509        0.0015         0.087      10

VASP's OSZICAR for Cl, on the final 10×10×4 k-mesh:
       N       E                     dE             d eps       ncg     rms          rms(c)
DAV:   1    -0.237253834273E+02   -0.23725E+02   -0.67795E-01  6016   0.501E+00    0.147E+00
DAV:   2    -0.237227980516E+02    0.25854E-02   -0.18801E-02  8072   0.640E-01    0.880E-01
DAV:   3    -0.237225811953E+02    0.21686E-03   -0.40107E-03  7096   0.297E-01    0.803E-02
DAV:   4    -0.237225615765E+02    0.19619E-04   -0.32160E-04  7400   0.830E-02    0.334E-02
DAV:   5    -0.237225591882E+02    0.23884E-05   -0.34636E-05  7776   0.254E-02    0.232E-02
DAV:   6    -0.237225604583E+02   -0.12701E-05   -0.29914E-06  7424   0.112E-02    0.831E-03
DAV:   7    -0.237225612304E+02   -0.77212E-06   -0.10782E-06  4920   0.471E-03
   1 F= -.23722561E+02 E0= -.23722561E+02  d E =-.555138E-15

ZnCl4, as DFT relaxed it:
C2/m; a 6.247, b 11.642, c 7.947, α 90.0, β 102.6, γ 90.0
Zn 4h 0.000 0.240 0.500
Cl 4i 0.219 0.000 0.937
Cl 4i 0.710 0.000 0.295
Cl 8j 0.286 0.341 0.668
Zn has 4 Cl at 2.29–2.31 Å; Cl–Cl contacts of 1.99 Å.

The relaxation of ZnCl4 on the coarser k-mesh, printed by the script:
step  energy/eV  volume/Å³  force/(eV/Å)  pressure/GPa  cycles
   1  -71.27683    372.841        0.1358        -0.458      10
   2  -71.30146    365.421        0.1355        -0.441      12
   3  -71.35749    348.659        0.1192        -0.363      15
   4   -71.4083    332.825         0.109        -0.261      14
   5  -71.44805    318.997        0.0988        -0.143      13
   6  -71.48002    305.679        0.0894         0.005      13
   7  -71.50033    292.134        0.0787         0.197      13
   8   -71.4997    284.764        0.2057         0.286      13
   9  -71.50293    282.047        0.1756         0.127      10
  10  -71.50702    281.505        0.0966         0.197      14
  11  -71.50686    285.869        0.0316        -0.005      12
  12  -71.50842    283.677        0.0527         0.106      10
  13  -71.50844    282.013        0.0152         0.027      10

VASP's OSZICAR for ZnCl4, on the final 4×4×3 k-mesh:
       N       E                     dE             d eps       ncg     rms          rms(c)
DAV:   1    -0.715615724736E+02   -0.71562E+02   -0.22215E+00  2992   0.311E+01    0.225E+00
DAV:   2    -0.715069867153E+02    0.54586E-01   -0.48849E-01  2992   0.222E+01    0.134E+00
DAV:   3    -0.715074486189E+02   -0.46190E-03   -0.26171E-02  3256   0.300E+00    0.702E-01
DAV:   4    -0.715081579090E+02   -0.70929E-03   -0.98568E-03  3112   0.807E-01    0.153E-01
DAV:   5    -0.715079547537E+02    0.20316E-03   -0.13103E-03  3344   0.602E-01    0.811E-02
DAV:   6    -0.715079451508E+02    0.96030E-05   -0.29263E-04  3296   0.348E-01    0.192E-02
DAV:   7    -0.715079499391E+02   -0.47883E-05   -0.22035E-05  2176   0.104E-01    0.773E-03
DAV:   8    -0.715079518231E+02   -0.18840E-05   -0.93498E-06  2008   0.231E-02
   1 F= -.71507952E+02 E0= -.71507952E+02  d E =-.197339E-17

Zn, as DFT relaxed it:
P63/mmc; a 2.604, b 2.604, c 4.843, α 90.0, β 90.0, γ 120.0
Zn 2c 0.333 0.667 0.250
Zn has 12 neighbours at 2.60–2.85 Å.

The relaxation of Zn on the coarser k-mesh, printed by the script:
step  energy/eV  volume/Å³  force/(eV/Å)  pressure/GPa  cycles
   1  -17.00328     28.966             0        -1.543       7
   2  -17.00461     28.389             0        -0.042      10
   3  -17.00319     28.182             0         1.445      11
   4  -17.00615     28.435             0         0.099      10

VASP's OSZICAR for Zn, on the final 15×15×7 k-mesh:
       N       E                     dE             d eps       ncg     rms          rms(c)
DAV:   1    -0.170646590798E+02   -0.17065E+02   -0.71358E-01 10224   0.214E+01    0.147E+00
DAV:   2    -0.169965380678E+02    0.68121E-01   -0.40969E-01  9984   0.193E+01    0.206E-01
DAV:   3    -0.169961151531E+02    0.42291E-03   -0.14013E-02  9248   0.351E+00    0.881E-02
DAV:   4    -0.169959216898E+02    0.19346E-03   -0.81515E-04 11712   0.557E-01    0.245E-02
DAV:   5    -0.169959323335E+02   -0.10644E-04   -0.93482E-05  8352   0.289E-01    0.388E-03
DAV:   6    -0.169959486733E+02   -0.16340E-04   -0.24525E-06 10624   0.239E-02    0.349E-04
DAV:   7    -0.169959488236E+02   -0.15032E-06   -0.70938E-08  5088   0.764E-03
   1 F= -.16995949E+02 E0= -.16995487E+02  d E =-.923947E-03

Cu5Cl7, as DFT relaxed it:
P-1; a 3.491, b 6.036, c 11.267, α 98.3, β 93.5, γ 103.9
Cu 2i 0.629 0.258 0.449
Cu 2i 0.368 0.594 0.176
Cu 1a 0.000 0.000 0.000
Cl 2i 0.784 0.547 0.639
Cl 2i 0.994 0.851 0.187
Cl 2i 0.561 0.283 0.083
Cl 1b 0.000 0.000 0.500
Cu has 4 to 6 Cl at 2.25–2.67 Å.

The relaxation of Cu5Cl7 on the coarser k-mesh, printed by the script:
step   energy/eV  volume/Å³  force/(eV/Å)  pressure/GPa  cycles
   1  -100.85891    257.731        0.1647        -0.668      22
   2  -100.88461      252.6        0.1575         -0.27      15
   3  -100.95465    245.674        0.1284         0.043      18
   4  -101.00081     239.03        0.1171         0.354      15
   5  -101.02347    234.173        0.0884         0.337      18
   6  -101.01511    237.642        0.1166        -0.214      14
   7  -101.02963    237.812        0.1058        -0.024      14
   8  -101.03212    236.294        0.0289         0.077      15
   9  -101.03372    235.853        0.0383         0.027      15
  10  -101.03651    234.751         0.071         0.106      17
  11  -101.04286    233.152        0.1405         0.155      17
  12   -101.0464    231.203        0.2329         0.249      16
  13    -101.052     231.24        0.1664          0.15      14
  14  -101.06204    229.428        0.0941         0.113      15
  15  -101.06314    230.757        0.1047        -0.372      15
  16  -101.07072    229.192        0.0615        -0.203      15
  17  -101.07207    228.479          0.04        -0.049      15
  18  -101.07407    227.788        0.0302         0.027      14
  19  -101.07532    227.584        0.0302             0      14
  20    -101.076    227.358        0.0214        -0.025      14
  21  -101.07672    226.941        0.0209         0.048      15

VASP's OSZICAR for Cu5Cl7, on the final 10×6×3 k-mesh:
       N       E                     dE             d eps       ncg     rms          rms(c)
DAV:   1     0.100734753879E+04    0.10073E+04   -0.53410E+04 26688   0.167E+03
DAV:   2    -0.126621609256E+02   -0.10200E+04   -0.95046E+03 30312   0.455E+02
DAV:   3    -0.121422070649E+03   -0.10876E+03   -0.10455E+03 34392   0.156E+02
DAV:   4    -0.130755569310E+03   -0.93335E+01   -0.92405E+01 41371   0.544E+01
DAV:   5    -0.131079270753E+03   -0.32370E+00   -0.32263E+00 34208   0.950E+00
DAV:   6    -0.131105576703E+03   -0.26306E-01   -0.26283E-01 45957   0.236E+00    0.186E+01
DAV:   7    -0.101209897813E+03    0.29896E+02   -0.48584E+01 34180   0.646E+01    0.225E+01
DAV:   8    -0.101311001019E+03   -0.10110E+00   -0.39420E+00 37278   0.163E+01    0.177E+01
DAV:   9    -0.101303096816E+03    0.79042E-02   -0.16348E+00 35296   0.181E+01    0.140E+01
DAV:  10    -0.101113244869E+03    0.18985E+00   -0.15071E+00 33407   0.185E+01    0.500E+00
DAV:  11    -0.101111013604E+03    0.22313E-02   -0.62986E-01 36103   0.866E+00    0.292E+00
DAV:  12    -0.101088973992E+03    0.22040E-01   -0.14810E-01 41414   0.563E+00    0.192E+00
DAV:  13    -0.101094247977E+03   -0.52740E-02   -0.14253E-01 44958   0.452E+00    0.170E+00
DAV:  14    -0.101091430835E+03    0.28171E-02   -0.65095E-02 35155   0.373E+00    0.578E-01
DAV:  15    -0.101091911571E+03   -0.48074E-03   -0.11727E-02 39871   0.110E+00    0.465E-01
DAV:  16    -0.101091304920E+03    0.60665E-03   -0.70149E-03 40176   0.997E-01    0.184E-01
DAV:  17    -0.101091403685E+03   -0.98765E-04   -0.98879E-04 33855   0.452E-01    0.864E-02
DAV:  18    -0.101091499742E+03   -0.96057E-04   -0.33800E-04 42613   0.125E-01    0.586E-02
DAV:  19    -0.101091495612E+03    0.41296E-05   -0.12839E-04 32142   0.161E-01    0.390E-02
DAV:  20    -0.101091511077E+03   -0.15465E-04   -0.39497E-05 29980   0.889E-02    0.174E-02
DAV:  21    -0.101091513578E+03   -0.25009E-05   -0.92564E-06 19327   0.584E-02
   1 F= -.10109151E+03 E0= -.10107877E+03  d E =-.254874E-01  mag=     1.9999

Cu13Cl15, as DFT relaxed it:
Cm; a 6.615, b 3.581, c 45.435, α 90.0, β 93.6, γ 90.0
Cu 2a 0.335 0.000 0.918
Cu 2a 0.966 0.000 0.845
Cu 2a 0.376 0.000 0.764
Cu 2a 0.029 0.000 0.661
Cu 2a 0.180 0.500 0.590
Cu 2a 0.836 0.500 0.520
Cu 2a 0.989 0.000 0.451
Cu 2a 0.150 0.500 0.381
Cu 2a 0.814 0.500 0.312
Cu 2a 0.976 0.000 0.243
Cu 2a 0.643 0.000 0.173
Cu 2a 0.744 0.500 0.101
Cu 2a 0.688 0.000 0.021
Cl 2a 0.018 0.000 0.996
Cl 2a 0.163 0.500 0.932
Cl 2a 0.308 0.000 0.865
Cl 2a 0.211 0.500 0.739
Cl 2a 0.002 0.000 0.797
Cl 2a 0.857 0.500 0.674
Cl 2a 0.819 0.500 0.470
Cl 2a 0.980 0.000 0.401
Cl 2a 0.009 0.000 0.607
Cl 2a 0.165 0.500 0.539
Cl 2a 0.144 0.500 0.331
Cl 2a 0.806 0.500 0.262
Cl 2a 0.600 0.000 0.123
Cl 2a 0.969 0.000 0.193
Cl 2a 0.814 0.500 0.054
Cu has 4 or 5 Cl at 2.18–2.55 Å.

The relaxation of Cu13Cl15 on the coarser k-mesh, printed by the script:
step   energy/eV  volume/Å³  force/(eV/Å)  pressure/GPa  cycles
   1  -240.59565    562.348        0.1735        -0.949      43
   2  -240.65911    551.168        0.1922        -0.278      25
   3  -240.74379    545.058        0.1448        -0.035      24
   4  -240.79915    538.305        0.1375         0.312      22
   5  -240.82493     534.97        0.0926         0.399      22
   6  -240.84113    538.066        0.0667          0.06      21
   7  -240.84974    537.917        0.1102         0.052      20
   8   -240.8549    536.853        0.0477         0.115      20
   9   -240.8584    539.262        0.0634        -0.041      19
  10  -240.86263    538.827        0.0228         -0.13      18
  11   -240.8634    536.222         0.078         0.171      21
  12   -240.8678    537.115        0.0253         0.134      20

VASP's OSZICAR for Cu13Cl15, on the final 11×10×1 k-mesh:
       N       E                     dE             d eps       ncg     rms          rms(c)
DAV:   1     0.257652796942E+04    0.25765E+04   -0.12536E+05 35928   0.173E+03
DAV:   2     0.251822079876E+02   -0.25513E+04   -0.23901E+04 41504   0.495E+02
DAV:   3    -0.280891779576E+03   -0.30607E+03   -0.29448E+03 55208   0.171E+02
DAV:   4    -0.307989309803E+03   -0.27098E+02   -0.26701E+02 56560   0.614E+01
DAV:   5    -0.309657770974E+03   -0.16685E+01   -0.16566E+01 57960   0.136E+01
DAV:   6    -0.309711603847E+03   -0.53833E-01   -0.53752E-01 60536   0.234E+00    0.292E+01
DAV:   7    -0.240733046289E+03    0.68979E+02   -0.10598E+02 43064   0.673E+01    0.341E+01
DAV:   8    -0.240896603158E+03   -0.16356E+00   -0.13043E+01 54264   0.207E+01    0.283E+01
DAV:   9    -0.240298381028E+03    0.59822E+00   -0.25583E+00 49200   0.130E+01    0.205E+01
DAV:  10    -0.240757975786E+03   -0.45959E+00   -0.71679E+00 45280   0.252E+01    0.167E+01
DAV:  11    -0.240630974907E+03    0.12700E+00   -0.19873E+01 48016   0.195E+01    0.105E+01
DAV:  12    -0.240622976396E+03    0.79985E-02   -0.50264E+00 49576   0.130E+01    0.884E+00
DAV:  13    -0.240345063215E+03    0.27791E+00   -0.43211E+00 47768   0.123E+01    0.741E+00
DAV:  14    -0.240448078631E+03   -0.10302E+00   -0.18685E+00 53144   0.899E+00    0.716E+00
DAV:  15    -0.240387363203E+03    0.60715E-01   -0.24031E+00 51104   0.103E+01    0.487E+00
DAV:  16    -0.240513221874E+03   -0.12586E+00   -0.77018E-01 55880   0.571E+00    0.408E+00
DAV:  17    -0.240622628236E+03   -0.10941E+00   -0.38439E-01 51224   0.460E+00    0.319E+00
DAV:  18    -0.240857557987E+03   -0.23493E+00   -0.41653E-01 52384   0.567E+00    0.334E+00
DAV:  19    -0.240844587828E+03    0.12970E-01   -0.19921E-01 54056   0.385E+00    0.226E+00
DAV:  20    -0.240841315452E+03    0.32724E-02   -0.74652E-02 55584   0.268E+00    0.158E+00
DAV:  21    -0.240848788333E+03   -0.74729E-02   -0.50856E-02 58928   0.193E+00    0.143E+00
DAV:  22    -0.240855315745E+03   -0.65274E-02   -0.35231E-02 60912   0.183E+00    0.106E+00
DAV:  23    -0.240879631517E+03   -0.24316E-01   -0.53407E-02 58464   0.245E+00    0.122E+00
DAV:  24    -0.240899213611E+03   -0.19582E-01   -0.31006E-02 57968   0.133E+00    0.157E+00
DAV:  25    -0.240891874143E+03    0.73395E-02   -0.65986E-02 47896   0.211E+00    0.715E-01
DAV:  26    -0.240892879925E+03   -0.10058E-02   -0.81449E-03 49776   0.835E-01    0.664E-01
DAV:  27    -0.240892597745E+03    0.28218E-03   -0.27584E-03 56472   0.479E-01    0.381E-01
DAV:  28    -0.240894045649E+03   -0.14479E-02   -0.47392E-03 56896   0.674E-01    0.489E-01
DAV:  29    -0.240894055006E+03   -0.93572E-05   -0.64773E-03 58744   0.856E-01    0.318E-01
DAV:  30    -0.240894147945E+03   -0.92938E-04   -0.30260E-03 50344   0.515E-01    0.342E-01
DAV:  31    -0.240894032131E+03    0.11581E-03   -0.92352E-04 52096   0.240E-01    0.137E-01
DAV:  32    -0.240894044874E+03   -0.12743E-04   -0.30770E-04 46088   0.137E-01    0.739E-02
DAV:  33    -0.240894036907E+03    0.79671E-05   -0.98875E-05 43000   0.988E-02    0.605E-02
DAV:  34    -0.240894031221E+03    0.56858E-05   -0.65080E-05 39880   0.752E-02
   1 F= -.24089403E+03 E0= -.24086509E+03  d E =-.578917E-01  mag=     1.5516

Cu, as DFT relaxed it:
Fm-3m; a 3.561, b 3.561, c 3.561, α 90.0, β 90.0, γ 90.0
Cu 4a 0.000 0.000 0.000
Cu has 12 neighbours at 2.52 Å.

The relaxation of Cu on the coarser k-mesh, printed by the script:
step  energy/eV  volume/Å³  force/(eV/Å)  pressure/GPa  cycles
   1  -10.55191     11.454             0        -2.731       8
   2  -10.55364     11.261             0        -0.175      11
   3  -10.54622     11.261             0         0.395       8
   4  -10.54627     11.286             0        -0.132      12

VASP's OSZICAR for Cu, on the final 16×16×16 k-mesh:
       N       E                     dE             d eps       ncg     rms          rms(c)
DAV:   1    -0.106254154828E+02   -0.10625E+02   -0.66552E-01  6004   0.853E+00    0.321E+00
DAV:   2    -0.105714252997E+02    0.53990E-01   -0.10028E+00  7188   0.109E+01    0.164E+00
DAV:   3    -0.105464818891E+02    0.24943E-01   -0.16833E-01  7212   0.416E+00    0.105E-01
DAV:   4    -0.105470210591E+02   -0.53917E-03   -0.15921E-03  7096   0.243E-01    0.528E-02
DAV:   5    -0.105470347715E+02   -0.13712E-04   -0.20643E-05  6572   0.570E-02    0.272E-02
DAV:   6    -0.105470245210E+02    0.10250E-04   -0.45986E-05  7136   0.574E-02    0.409E-03
DAV:   7    -0.105470248408E+02   -0.31983E-06   -0.86348E-07  6920   0.887E-03    0.235E-03
DAV:   8    -0.105470249001E+02   -0.59231E-07   -0.22248E-08  4140   0.131E-03
   1 F= -.10547025E+02 E0= -.10546271E+02  d E =-.150812E-02

NiCl2, as DFT relaxed it:
R-3m; a 3.450, b 3.450, c 17.188, α 90.0, β 90.0, γ 120.0
Ni 3a 0.000 0.000 0.000
Cl 6c 0.000 0.000 0.743
Ni has 6 Cl at 2.39 Å.

The relaxation of NiCl2 on the coarser k-mesh, printed by the script:
step  energy/eV  volume/Å³  force/(eV/Å)  pressure/GPa  cycles
   1  -27.19033     63.431         0.014        -1.581      19
   2  -27.19873     62.166        0.0101        -1.368      12
   3   -27.2098     58.449        0.0156         -0.01      15
   4  -27.21131     59.262        0.0091         0.208      14
   5  -27.21194     59.045        0.0004         0.086      14

VASP's OSZICAR for NiCl2, on the final 8×8×4 k-mesh:
       N       E                     dE             d eps       ncg     rms          rms(c)
DAV:   1     0.297234312014E+03    0.29723E+03   -0.17627E+04 11848   0.237E+03
DAV:   2    -0.150271203486E+02   -0.31226E+03   -0.29021E+03 11456   0.678E+02
DAV:   3    -0.381890417732E+02   -0.23162E+02   -0.22978E+02 11704   0.173E+02
DAV:   4    -0.389530822769E+02   -0.76404E+00   -0.76323E+00 10648   0.231E+01
DAV:   5    -0.390048077313E+02   -0.51725E-01   -0.51715E-01 10088   0.531E+00
DAV:   6    -0.390082067861E+02   -0.33991E-02   -0.33988E-02 11024   0.178E+00    0.184E+01
DAV:   7    -0.268754660750E+02    0.12133E+02   -0.22231E+01 10704   0.217E+02    0.609E+00
DAV:   8    -0.271198340354E+02   -0.24437E+00   -0.11074E+00 11976   0.283E+01    0.452E+00
DAV:   9    -0.271646854937E+02   -0.44851E-01   -0.56058E-01 10512   0.253E+01    0.209E+00
DAV:  10    -0.272059850799E+02   -0.41300E-01   -0.99083E-02 12304   0.113E+01    0.100E+00
DAV:  11    -0.272124722131E+02   -0.64871E-02   -0.12377E-02 10960   0.468E+00    0.670E-01
DAV:  12    -0.272113588290E+02    0.11134E-02   -0.70505E-03 11872   0.553E+00    0.232E-01
DAV:  13    -0.272120134054E+02   -0.65458E-03   -0.24495E-03 11544   0.164E+00    0.922E-02
DAV:  14    -0.272120945547E+02   -0.81149E-04   -0.26159E-04 11856   0.769E-01    0.570E-02
DAV:  15    -0.272120543165E+02    0.40238E-04   -0.50108E-05 11360   0.200E-01    0.224E-02
DAV:  16    -0.272120371184E+02    0.17198E-04   -0.13821E-05 11560   0.129E-01    0.818E-03
DAV:  17    -0.272120323273E+02    0.47912E-05   -0.35320E-06  9224   0.807E-02    0.486E-03
DAV:  18    -0.272120314553E+02    0.87196E-06   -0.57622E-07  5936   0.289E-02
   1 F= -.27212031E+02 E0= -.27212031E+02  d E =-.729661E-93  mag=     2.0000

The lowest states of the two searches for MnCl3, in the potential:
group  atoms  Å³/atom  meV/atom
P1        24    23.96       0.0
C2/m       8    23.97       0.3
P-1        8    24.00       0.4
P1         8    24.01       0.4
Cm         8    23.97       0.5
Cm         8    23.98       0.5
P-1       16    23.97       0.5
P-1        8    23.95       0.7
C2/m       8    23.99       0.8
C2         8    23.98       0.8
Cc        16    23.93       2.4
Pnma      32    25.88       6.5

The lowest of them:
P1; a 3.698, b 3.700, c 48.546, α 91.5, β 90.1, γ 120.0
Mn 0.302 0.357 0.100
Mn 0.675 0.082 0.220
Mn 0.762 0.284 0.436
Mn 0.114 0.999 0.556
Mn 0.834 0.436 0.794
Mn 0.135 0.045 0.675
Cl 0.643 0.038 0.129
Cl 0.001 0.734 0.192
Cl 0.152 0.087 0.012
Cl 0.431 0.142 0.309
Cl 0.960 0.676 0.072
Cl 0.350 0.429 0.248
Cl 0.103 0.964 0.464
Cl 0.440 0.652 0.527
Cl 0.451 0.958 0.347
Cl 0.460 0.698 0.647
Cl 0.421 0.603 0.408
Cl 0.788 0.346 0.584
Cl 0.175 0.117 0.822
Cl 0.454 0.604 0.882
Cl 0.809 0.392 0.703
Cl 0.279 0.312 0.974
Cl 0.493 0.756 0.766
Cl 0.628 0.860 0.920
Mn has 6 Cl at 2.54 Å; Cl–Cl contacts of 1.99 Å.

The lowest states of the two searches for CuCl, in the potential:
group   atoms  Å³/atom  meV/atom
F-43m       2    19.66       0.0
F-43m       2    19.66       0.0
P63mc       8    19.67       0.2
P63mc       8    19.67       0.2
P63mc       4    19.68       0.3
P63mc       4    19.68       0.3
Pc         24    19.72       8.0
Pmn21      16    19.74      11.2
Pmn21      16    19.73      11.2
Pbam       16    19.74      11.5
P21212     16    19.73      11.5
P2/m       24    19.71      14.1

The lowest of them:
F-43m; a 5.398, b 5.398, c 5.398, α 90.0, β 90.0, γ 90.0
Cu 4c 0.250 0.250 0.250
Cl 4b 0.500 0.000 0.000
Cu has 4 Cl at 2.34 Å.

The lowest states of the two searches for CuCl2, in the potential:
group  atoms  Å³/atom  meV/atom
Cmc21      6    21.27       0.0
C2/m       6    21.27       0.0
C2/m       3    21.27       0.2
C2/m       3    21.27       0.2
C2/m       6    21.29       0.5
C2/m       6    21.31       0.5
C2/m       3    21.32       0.7
C2/m       3    21.30       0.7
Pc        18    21.36       0.9
Pnma      24    21.40       2.5
Pnma      12    21.46       3.7
Pnma      12    21.42       4.5

The lowest of them:
Cmc21; a 3.292, b 6.807, c 11.391, α 90.0, β 90.0, γ 90.0
Cu 4a 0.000 0.156 0.508
Cl 4a 0.000 0.463 0.889
Cl 4a 0.500 0.274 0.626
Cu has 4 Cl at 2.28 Å.

The lowest states of the two searches for ZnCl2, in the potential:
group    atoms  Å³/atom  meV/atom
P42/nmc      6    23.77       0.0
P42/nmc      6    23.78       0.0
P-4m2        9    23.83       1.1
I-42d        6    24.28       1.5
I-42d        6    24.29       1.5
P42/nmc     12    23.85       1.7
P42/nmc     12    23.88       1.7
C2          12    23.86       1.7
P-1         18    24.13       2.0
P-42c       12    24.05       2.6
Pna21       12    24.43       3.2
P-4m2        3    23.95       3.3

The lowest of them:
P42/nmc (origin choice 1); a 3.682, b 3.682, c 10.519, α 90.0, β 90.0, γ 90.0
Zn 2b 0.000 0.000 0.500
Cl 4d 0.500 0.000 0.372
Zn has 4 Cl at 2.28 Å.

The lowest states of the two searches for Mn2Cl5, in the potential:
group  atoms  Å³/atom  meV/atom
P1        28    23.44       0.0
P1        28    23.44       0.0
P1        28    23.41       0.3
P-1       28    23.05      12.6
P-1       14    23.15      14.9
P-1       14    23.14      14.9
P-1       14    23.74      22.5
P-1       14    23.75      22.5
P21       28    29.24      22.6
P-1       14    29.24      22.6
P-1       14    29.27      23.0
P-1       28    23.36      23.2

The lowest of them:
P1; a 3.692, b 3.695, c 55.507, α 89.6, β 89.5, γ 60.1
Mn 0.047 0.991 0.016
Mn 0.703 0.652 0.121
Mn 0.351 0.326 0.225
Mn 0.008 0.991 0.330
Mn 0.665 0.661 0.434
Mn 0.324 0.313 0.539
Mn 0.987 0.957 0.643
Mn 0.647 0.609 0.748
Cl 0.089 0.148 0.905
Cl 0.367 0.317 0.145
Cl 0.039 0.987 0.096
Cl 0.687 0.661 0.200
Cl 0.672 0.656 0.354
Cl 0.015 0.991 0.250
Cl 0.344 0.326 0.305
Cl 0.329 0.326 0.459
Cl 0.001 0.996 0.409
Cl 0.988 0.978 0.564
Cl 0.651 0.622 0.668
Cl 0.660 0.648 0.514
Cl 0.323 0.292 0.619
Cl 0.311 0.274 0.773
Cl 0.983 0.945 0.723
Cl 0.309 0.951 0.938
Cl 0.870 0.524 0.825
Cl 0.628 0.693 0.858
Cl 0.717 0.658 0.992
Cl 0.377 0.323 0.041
Mn has 6 Cl at 2.53–2.54 Å; Cl–Cl contacts of 1.99 Å.

The lowest of them:
P1; a 3.698, b 6.264, c 15.450, α 90.2, β 90.3, γ 90.0
Mn 0.374 0.619 0.484
Mn 0.874 0.118 0.482
Zn 0.862 0.910 0.000
Zn 0.864 0.411 0.136
Cl 0.864 0.775 0.138
Cl 0.948 0.139 0.774
Cl 0.372 0.950 0.393
Cl 0.360 0.784 0.930
Cl 0.871 0.455 0.394
Cl 0.376 0.284 0.572
Cl 0.366 0.286 0.205
Cl 0.876 0.786 0.574
Cl 0.862 0.274 0.999
Cl 0.782 0.440 0.775
Mn has 6 Cl at 2.51–2.54 Å; Zn has 4 Cl at 2.28–2.29 Å; Cl–Cl contacts of 1.99 Å.

The lowest states of the two searches for Mn2ZnCl8, in the potential:
group  atoms  Å³/atom  meV/atom
P1        22    24.57       0.0
P1        22    24.57       0.0
P1        22    24.56       0.0
P1        22    24.57       0.0
P1        22    24.56       0.2
P-1       22    24.08       0.7
P1        22    24.09       0.7
P1        22    24.08       0.9
P1        22    24.08       0.9
P1        22    24.07       0.9
P1        22    24.07       0.9
P1        22    23.04       5.2

The lowest of them:
P1; a 3.708, b 6.341, c 23.152, α 83.1, β 89.0, γ 90.0
Mn 0.177 0.912 0.725
Mn 0.115 0.506 0.272
Mn 0.677 0.411 0.724
Mn 0.615 0.007 0.271
Zn 0.141 0.978 0.040
Zn 0.150 0.514 0.955
Cl 0.150 0.158 0.948
Cl 0.671 0.053 0.785
Cl 0.121 0.866 0.212
Cl 0.140 0.616 0.047
Cl 0.746 0.198 0.458
Cl 0.047 0.719 0.538
Cl 0.184 0.271 0.664
Cl 0.108 0.146 0.331
Cl 0.635 0.090 0.085
Cl 0.171 0.550 0.784
Cl 0.621 0.368 0.211
Cl 0.654 0.665 0.910
Cl 0.246 0.698 0.458
Cl 0.547 0.219 0.538
Cl 0.684 0.772 0.665
Cl 0.608 0.648 0.332
Mn has 6 Cl at 2.52–2.54 Å; Zn has 4 Cl at 2.28–2.29 Å; Cl–Cl contacts of 1.99 Å.
